# A search for the first reaction for F1-1: Ce2CuSi3S9F

Its self-consistent runs, the preliminary ones and those for corrections included. Energies and band edges depend on the program, functional, cutoff and k-points. VASP's pressures are less well converged than its energies
| Program | Functional | Cutoff (eV) | Cell | Å³/atom | k-points | Energy (eV) | Pressure (GPa) | Largest force (eV/Å) |
| --- | --- | --- | --- | --- | --- | --- | --- | --- |
| VASP | r2scan+rvv10 (spin) | 500 | Cu16Si4 | 11.700 | 4 | −205.63781 |  | 0.0251 |
| VASP | r2scan+rvv10 | 600 | Cu16Si4 | 11.543 | 6 | −205.21477 | 0.151 | 0.0025 |
| VASP | r2scan+rvv10 (spin) | 500 | Cu16Si4 | 11.543 | 11 | −205.45638 |  | 0.2121 |
| VASP | r2scan+rvv10 | 500 | Cu16Si4 | 11.543 | 11 | −205.45639 |  | 0.2121 |
| VASP | r2scan+rvv10 | 600 | Cu16Si4 | 11.543 | 22 | −205.35498 | −0.028 | 0.1921 |
| VASP | r2scan+rvv10 (spin) | 500 | Si4S8 | 24.853 | 9 | −106.35600 |  | 0.0833 |
| VASP | r2scan+rvv10 | 600 | Si4S8 | 22.899 | 6 | −106.43515 | 0.018 | 0.0068 |
| VASP | r2scan+rvv10 | 600 | Si4S8 | 22.821 | 7 | −106.44437 | 0.019 | 0.0027 |
| VASP | r2scan+rvv10 | 600 | Si4S8 | 22.821 | 28 | −106.44898 | 0.081 | 0.0061 |
| VASP | r2scan+rvv10 (spin) | 500 | Cu5Si2S7 | 17.419 | 11 | −132.75445 |  | 0.1112 |
| VASP | r2scan+rvv10 | 600 | Cu5Si2S7 | 17.182 | 12 | −132.78664 | 0.004 | 0.0155 |
| VASP | r2scan+rvv10 (spin) | 500 | Cu5Si2S7 | 17.182 | 35 | −132.77059 |  | 0.0468 |
| VASP | r2scan+rvv10 | 500 | Cu5Si2S7 | 17.182 | 35 | −132.77059 |  | 0.0463 |
| VASP | r2scan+rvv10 | 600 | Cu5Si2S7 | 17.182 | 58 | −132.75228 | 0.090 | 0.0596 |
| VASP | r2scan+rvv10 (spin) | 500 | Ce6Si2Cu2S14 | 22.105 | 6 | −375.72164 |  | 0.1084 |
| VASP | r2scan+rvv10 (spin) | 600 | Ce6Si2Cu2S14 | 21.690 | 6 | −375.81417 | −0.012 | 0.0063 |
| VASP | r2scan+rvv10 (spin) | 600 | Ce6Si2Cu2S14 | 21.690 | 16 | −375.81112 | 0.152 | 0.0043 |
| VASP | r2scan+rvv10 | 500 | Ce6Si2Cu2S14 | 21.690 | 9 | −372.20827 |  | 0.2024 |
| VASP | r2scan+rvv10 (spin) | 500 | Ce6Si2Cu2S14 | 21.690 | 9 | −375.77816 |  | 0.0119 |
| VASP | r2scan+rvv10 (spin) | 500 | Ce6Si2Cu2S14 | 21.690 | 9 | −375.77586 |  | 0.0332 |
| VASP | r2scan+rvv10 (spin) | 500 | Ce6Si2Cu2S14 | 21.690 | 15 | −375.77693 |  | 0.0307 |
| VASP | r2scan+rvv10 (spin) | 600 | Ce6Si2Cu2S14 | 21.690 | 9 | −375.80695 | 0.113 | 0.0061 |
| VASP | r2scan+rvv10 (spin) | 500 | Si2S4 | 27.699 | 11 | −53.10317 |  | 0.0246 |
| VASP | r2scan+rvv10 | 600 | Si2S4 | 24.279 | 8 | −53.18074 | 0.004 | 0.0025 |
| VASP | r2scan+rvv10 | 600 | Si2S4 | 24.246 | 8 | −53.18081 | 0.006 | 0.0011 |
| VASP | r2scan+rvv10 | 600 | Si2S4 | 24.246 | 30 | −53.17896 | 0.072 | 0.0045 |
| VASP | r2scan+rvv10 (spin) | 500 | Si4Cu10S14 | 17.481 | 6 | −265.29824 |  | 0.1703 |
| VASP | r2scan+rvv10 | 600 | Si4Cu10S14 | 17.214 | 11 | −265.29843 | 0.005 | 0.0203 |
| VASP | r2scan+rvv10 (spin) | 500 | Si4Cu10S14 | 17.214 | 18 | −265.31546 |  | 0.0292 |
| VASP | r2scan+rvv10 | 500 | Si4Cu10S14 | 17.214 | 18 | −265.31547 |  | 0.0284 |
| VASP | r2scan+rvv10 | 600 | Si4Cu10S14 | 17.214 | 36 | −265.28272 | 0.033 | 0.0246 |
| VASP | r2scan+rvv10 (spin) | 500 | Sr4Ti3O10 | 12.629 | 6 | −239.85817 |  | 0.1209 |
| VASP | r2scan+rvv10 | 600 | Sr4Ti3O10 | 12.515 | 6 | −239.90950 | 0.062 | 0.0110 |
| VASP | r2scan+rvv10 | 600 | Sr4Ti3O10 | 12.515 | 21 | −239.91452 | 0.030 | 0.0131 |
| VASP | r2scan+rvv10 (spin) | 500 | Sr3Ti6O15 | 12.207 | 9 | −317.57093 |  | 0.1119 |
| VASP | r2scan+rvv10 | 600 | Sr3Ti6O15 | 12.085 | 6 | −317.65972 | 0.056 | 0.0210 |
| VASP | r2scan+rvv10 | 600 | Sr3Ti6O15 | 12.085 | 29 | −317.66155 | 0.043 | 0.0216 |
| VASP | r2scan+rvv10 (spin) | 500 | Sr2Ti2O6 | 11.924 | 12 | −138.81966 |  | 0.0113 |
| VASP | r2scan+rvv10 | 600 | Sr2Ti2O6 | 11.824 | 6 | −138.82497 | 0.016 | 0.0024 |
| VASP | r2scan+rvv10 | 600 | Sr2Ti2O6 | 11.824 | 27 | −138.84486 | −0.047 | 0.0079 |
| VASP | r2scan+rvv10 (spin) | 500 | Sr1Ti1O3 | 11.953 | 10 | −69.40312 |  | 0.0000 |
| VASP | r2scan+rvv10 | 600 | Sr1Ti1O3 | 11.838 | 8 | −69.41025 | 0.042 | 0.0000 |
| VASP | r2scan+rvv10 | 600 | Sr1Ti1O3 | 11.838 | 28 | −69.42068 | −0.004 | 0.0000 |
| VASP | r2scan+rvv10 (spin) | 500 | Sr4Ti4O12 | 11.917 | 10 | −277.63414 |  | 0.0083 |
| VASP | r2scan+rvv10 | 600 | Sr4Ti4O12 | 11.824 | 8 | −277.65443 | 0.029 | 0.0086 |
| VASP | r2scan+rvv10 | 600 | Sr4Ti4O12 | 11.824 | 26 | −277.68854 | 0.001 | 0.0086 |
| VASP | r2scan+rvv10 (spin) | 500 | Si3O6 | 12.652 | 13 | −88.07432 |  | 0.0494 |
| VASP | r2scan+rvv10 | 600 | Si3O6 | 12.206 | 7 | −88.09408 | −0.076 | 0.0245 |
| VASP | r2scan+rvv10 | 600 | Si3O6 | 12.206 | 27 | −88.09413 | −0.070 | 0.0245 |
| VASP | r2scan+rvv10 (spin) | 500 | Ti3S6 | 21.595 | 6 | −105.08951 |  | 0.1158 |
| VASP | r2scan+rvv10 | 600 | Ti3S6 | 19.315 | 6 | −105.31209 | 0.083 | 0.0166 |
| VASP | r2scan+rvv10 | 600 | Ti3S6 | 19.264 | 7 | −105.28818 | −0.046 | 0.0125 |
| VASP | r2scan+rvv10 | 600 | Ti3S6 | 19.264 | 28 | −105.34650 | −0.008 | 0.0219 |
| VASP | r2scan+rvv10 (spin) | 500 | Ti6S12 | 19.264 | 17 | −210.59971 |  | 0.0261 |
| VASP | r2scan+rvv10 | 500 | Ti3S6 | 19.264 | 18 | −105.29918 |  | 0.0276 |
| VASP | r2scan+rvv10 | 500 | Ti3S6 | 19.264 | 16 | −105.27659 |  | 0.0164 |
| VASP | r2scan+rvv10 | 600 | Ti3S6 | 19.264 | 19 | −105.34941 | −0.020 | 0.0230 |
| VASP | r2scan+rvv10 (spin) | 500 | Cu3Si1S4 | 17.395 | 8 | −76.10761 |  | 0.1190 |
| VASP | r2scan+rvv10 | 600 | Cu3Si1S4 | 17.201 | 12 | −76.01543 | 0.013 | 0.0098 |
| VASP | r2scan+rvv10 (spin) | 500 | Cu3Si1S4 | 17.201 | 27 | −76.01152 |  | 0.0584 |
| VASP | r2scan+rvv10 | 500 | Cu3Si1S4 | 17.201 | 27 | −76.01152 |  | 0.0598 |
| VASP | r2scan+rvv10 | 600 | Cu3Si1S4 | 17.201 | 48 | −76.00101 | 0.069 | 0.0548 |
| VASP | r2scan+rvv10 (spin) | 500 | Ti4Cu1S8 | 18.870 | 4 | −151.50630 |  | 0.2224 |
| VASP | r2scan+rvv10 (spin) | 600 | Ti4Cu1S8 | 18.542 | 4 | −151.59102 | 0.056 | 0.0026 |
| VASP | r2scan+rvv10 | 500 | Ti4Cu1S8 | 18.542 | 10 | −151.55401 |  | 0.0272 |
| VASP | r2scan+rvv10 (spin) | 500 | Ti4Cu1S8 | 18.542 | 10 | −151.55469 |  | 0.0270 |
| VASP | r2scan+rvv10 (spin) | 500 | Ti4Cu1S8 | 18.542 | 10 | −151.55475 |  | 0.0268 |
| VASP | r2scan+rvv10 (spin) | 600 | Ti4Cu1S8 | 18.542 | 16 | −151.60258 | −0.029 | 0.0288 |
| VASP | r2scan+rvv10 (spin) | 600 | Ti4Cu1S8 | 18.542 | 16 | −151.60258 | −0.023 | 0.0283 |
| VASP | r2scan+rvv10 (spin) | 500 | Sr1Si1F6 | 11.633 | 12 | −75.91366 |  | 0.0373 |
| VASP | r2scan+rvv10 | 600 | Sr1Si1F6 | 11.436 | 12 | −75.90782 | −0.016 | 0.0005 |
| VASP | r2scan+rvv10 | 600 | Sr1Si1F6 | 11.436 | 38 | −75.90762 | −0.102 | 0.0004 |
| VASP | r2scan+rvv10 (spin) | 500 | Sr4Si8S20 | 23.812 | 4 | −343.90483 |  | 0.0384 |
| VASP | r2scan+rvv10 | 600 | Sr4Si8S20 | 23.306 | 4 | −343.94943 | 0.020 | 0.0218 |
| VASP | r2scan+rvv10 | 600 | Sr4Si8S20 | 23.306 | 6 | −343.99715 | 0.068 | 0.0255 |
| VASP | r2scan+rvv10 (spin) | 500 | Sr4Si2S8 | 24.550 | 8 | −183.95060 |  | 0.0851 |
| VASP | r2scan+rvv10 | 600 | Sr4Si2S8 | 24.123 | 6 | −183.97042 | 0.005 | 0.0058 |
| VASP | r2scan+rvv10 | 600 | Sr4Si2S8 | 24.123 | 22 | −183.97852 | 0.040 | 0.0067 |
| VASP | r2scan+rvv10 (spin) | 500 | Ti4Cu2S8 | 17.733 | 4 | −162.64199 |  | 0.0667 |
| VASP | r2scan+rvv10 (spin) | 600 | Ti4Cu2S8 | 17.612 | 4 | −162.69561 | 0.146 | 0.0047 |
| VASP | r2scan+rvv10 | 500 | Ti4Cu2S8 | 17.612 | 10 | −162.59558 |  | 0.0177 |
| VASP | r2scan+rvv10 (spin) | 500 | Ti4Cu2S8 | 17.612 | 10 | −162.60849 |  | 0.0160 |
| VASP | r2scan+rvv10 (spin) | 500 | Ti4Cu2S8 | 17.612 | 18 | −162.59550 |  | 0.0178 |
| VASP | r2scan+rvv10 (spin) | 500 | Ti8Cu4S16 | 17.612 | 15 | −325.17701 |  | 0.0149 |
| VASP | r2scan+rvv10 (spin) | 500 | Ti4Cu2S8 | 17.612 | 11 | −162.60453 |  | 0.0114 |
| VASP | r2scan+rvv10 (spin) | 600 | Ti4Cu2S8 | 17.612 | 16 | −162.65816 | −0.179 | 0.0128 |
| VASP | r2scan+rvv10 (spin) | 600 | Ti4Cu2S8 | 17.612 | 16 | −162.65816 | −0.164 | 0.0122 |
| VASP | r2scan+rvv10 (spin) | 500 | Ce6Cu1Si2S14 | 22.643 | 6 | −364.36941 |  | 0.1821 |
| VASP | r2scan+rvv10 (spin) | 600 | Ce6Cu1Si2S14 | 21.913 | 6 | −364.53010 | −0.039 | 0.0182 |
| VASP | r2scan+rvv10 | 500 | Ce6Cu1Si2S14 | 21.913 | 16 | −361.90749 |  | 0.2793 |
| VASP | r2scan+rvv10 (spin) | 500 | Ce6Cu1Si2S14 | 21.913 | 16 | −364.44093 |  | 0.0680 |
| VASP | r2scan+rvv10 (spin) | 500 | Ce6Cu1Si2S14 | 21.913 | 16 | −364.41440 |  | 0.0699 |
| VASP | r2scan+rvv10 (spin) | 500 | Ce6Cu1Si2S14 | 21.913 | 40 | −364.46751 |  | 0.0404 |
